# Searches of neighbouring compositions: MgTiH2N

DFT here is VASP in r²SCAN+rVV10. “The potential” is a learned interatomic potential.

Mg4Ti3H5N4, as DFT relaxed it:
Cm; a 26.491, b 3.040, c 4.168, α 90.0, β 98.8, γ 90.0
Mg 2a 0.705 0.500 0.350
Mg 2a 0.933 0.500 0.574
Mg 2a 0.541 0.500 0.379
Mg 2a 0.649 0.000 0.796
Ti 2a 0.762 0.000 0.905
Ti 2a 0.819 0.500 0.461
Ti 2a 0.869 0.000 0.010
H 2a 0.984 0.000 0.598
H 2a 0.923 0.500 0.060
H 2a 0.648 0.000 0.292
H 2a 0.536 0.000 0.151
H 2a 0.595 0.500 0.718
N 2a 0.763 0.000 0.406
N 2a 0.703 0.500 0.848
N 2a 0.877 0.000 0.518
N 2a 0.817 0.500 0.959
Mg has 2 or 4 H/N at 1.79–2.13 Å; Ti has 4 or 6 N at 2.05–2.16 Å (both counts leave out some H at similar distances); Ti–Ti contacts of 2.81–3.04 Å.

The relaxation of Mg4Ti3H5N4 on the coarser k-mesh, printed by the script:
step   energy/eV  volume/Å³  force/(eV/Å)  pressure/GPa  cycles
   1  -129.79608    166.132        0.0832         0.061      13
   2  -129.77637    169.462        0.1417        -0.839      11
   3  -129.79459    165.294        0.0734         0.251      12
   4  -129.79765    165.948        0.0299        -0.081      12
   5  -129.79773    165.818        0.0054         0.016      13

VASP's OSZICAR for Mg4Ti3H5N4, on the final 11×8×3 k-mesh:
       N       E                     dE             d eps       ncg     rms          rms(c)
DAV:   1    -0.132841487400E+03   -0.13284E+03   -0.18719E+01 27696   0.414E+01    0.106E+01
DAV:   2    -0.135684446249E+03   -0.28430E+01   -0.10304E+02 28048   0.770E+01    0.136E+01
DAV:   3    -0.130448739897E+03    0.52357E+01   -0.13764E+01 26240   0.472E+01    0.647E+00
DAV:   4    -0.129982429481E+03    0.46631E+00   -0.21848E+00 27584   0.133E+01    0.311E+00
DAV:   5    -0.129839758081E+03    0.14267E+00   -0.36056E-01 28488   0.606E+00    0.172E+00
DAV:   6    -0.129791944568E+03    0.47814E-01   -0.18485E-01 29640   0.479E+00    0.456E-01
DAV:   7    -0.129794736298E+03   -0.27917E-02   -0.34837E-02 29280   0.197E+00    0.242E-01
DAV:   8    -0.129795205878E+03   -0.46958E-03   -0.13355E-02 25872   0.139E+00    0.172E-01
DAV:   9    -0.129794735988E+03    0.46989E-03   -0.21624E-03 27592   0.439E-01    0.631E-02
DAV:  10    -0.129794731808E+03    0.41794E-05   -0.43751E-04 29064   0.217E-01    0.168E-02
DAV:  11    -0.129794740464E+03   -0.86553E-05   -0.62082E-05 27464   0.728E-02    0.841E-03
DAV:  12    -0.129794739413E+03    0.10506E-05   -0.62357E-06 14368   0.316E-02
   1 F= -.12979474E+03 E0= -.12978764E+03  d E =-.142001E-01

Mg3H3N, as DFT relaxed it:
Pm-3m; a 4.175, b 4.175, c 4.175, α 90.0, β 90.0, γ 90.0
Mg 3d 0.000 0.500 0.000
H 3c 0.500 0.000 0.500
N 1a 0.000 0.000 0.000
Mg has 2 N at 2.09 Å.

The relaxation of Mg3H3N on the coarser k-mesh, printed by the script:
step  energy/eV  volume/Å³  force/(eV/Å)  pressure/GPa  cycles
   1  -35.35772     72.696             0         0.098       7
   2   -35.3578     72.777             0        -0.035       9

VASP's OSZICAR for Mg3H3N, on the final 6×6×6 k-mesh:
       N       E                     dE             d eps       ncg     rms          rms(c)
DAV:   1    -0.353624914112E+02   -0.35362E+02   -0.95719E-01  1488   0.416E+00    0.513E-01
DAV:   2    -0.353614606610E+02    0.10308E-02   -0.25734E-02  1840   0.658E-01    0.316E-01
DAV:   3    -0.353594188603E+02    0.20418E-02   -0.25507E-03  1456   0.196E-01    0.110E-01
DAV:   4    -0.353592732636E+02    0.14560E-03   -0.63422E-04  1632   0.110E-01    0.326E-02
DAV:   5    -0.353592854187E+02   -0.12155E-04   -0.44102E-05  1520   0.225E-02    0.902E-03
DAV:   6    -0.353592855149E+02   -0.96217E-07   -0.12514E-05  1824   0.207E-02
   1 F= -.35359286E+02 E0= -.35359286E+02  d E =-.903507E-14

The lowest states of the two searches for Mg3Ti2H6N2, in the potential:
group  atoms  Å³/atom  meV/atom
C2/m      13     9.29       0.0
Cm        13     9.48       8.8
P21       26     9.47       9.2
Cm        26     9.53      19.6
P1        26     9.21      24.5
P1        52     9.68      29.8
Cm        13     9.02      33.6
P1        26     8.86      44.6
Cm        26     8.96      47.6
Cm        13     9.61      48.6
Cm        26     8.96      53.3
C2/m      13    10.38      53.6

The lowest of them:
C2/m; a 19.894, b 3.009, c 4.113, α 90.0, β 101.1, γ 90.0
Mg 2c 0.000 0.000 0.500
Mg 4i 0.122 0.500 0.106
Ti 4i 0.219 0.000 0.719
H 4i 0.072 0.000 0.879
H 4i 0.454 0.000 0.665
H 4i 0.158 0.500 0.659
N 4i 0.206 0.000 0.211
Mg has 6 H/N at 1.91–2.23 Å; Ti has 6 H/N at 1.92–2.09 Å; Ti–Ti contacts of 2.81–3.01 Å.

The lowest states of the two searches for Mg2Ti3H4N3, in the potential:
group  atoms  Å³/atom  meV/atom
Cm        12     9.20       0.0
Amm2      24     9.22       4.8
Cm        24     9.20       4.9
P1        24     9.44       7.2
P1        24     9.23       7.7
P1        24     9.94       8.5
P1        24     9.90      10.9
P1        24     9.61      11.2
P1        24    10.14      11.2
P1        24     9.98      11.5
P1        24     9.70      13.6
P1        24     9.37      21.2

The lowest of them:
Cm; a 17.754, b 2.995, c 4.159, α 90.0, β 93.0, γ 90.0
Mg 2a 0.488 0.500 0.696
Mg 2a 0.402 0.000 0.172
Ti 2a 0.234 0.000 0.129
Ti 2a 0.146 0.500 0.638
Ti 2a 0.316 0.500 0.654
H 2a 0.054 0.500 0.811
H 2a 0.161 0.500 0.115
H 2a 0.474 0.500 0.189
H 2a 0.092 0.000 0.472
N 2a 0.313 0.500 0.152
N 2a 0.230 0.000 0.627
N 2a 0.399 0.000 0.670
Mg has 6 or 7 H/N at 1.94–2.18 Å; Ti has 6 H/N at 1.82–2.14 Å; Ti–Ti contacts of 2.92–3.03 Å.

The lowest of them:
P1; a 5.273, b 5.942, c 7.940, α 80.6, β 90.0, γ 89.9
Mg 0.578 0.936 0.319
Mg 0.577 0.279 0.986
Mg 0.075 0.446 0.822
Mg 0.577 0.605 0.656
Ti 0.075 0.786 0.493
Ti 0.075 0.126 0.163
Ti 0.913 0.257 0.481
Ti 0.906 0.927 0.816
Ti 0.416 0.087 0.642
Ti 0.408 0.755 0.979
Ti 0.405 0.417 0.313
Ti 0.906 0.599 0.144
H 0.756 0.215 0.710
H 0.093 0.170 0.689
H 0.581 0.348 0.514
H 0.562 0.005 0.853
H 0.923 0.834 0.271
H 0.393 0.999 0.099
H 0.397 0.659 0.434
H 0.085 0.849 0.024
H 0.570 0.667 0.195
H 0.741 0.888 0.049
H 0.072 0.522 0.359
H 0.401 0.327 0.760
H 0.926 0.503 0.594
H 0.928 0.164 0.937
N 0.240 0.769 0.729
N 0.750 0.923 0.562
N 0.244 0.094 0.399
N 0.750 0.263 0.233
N 0.239 0.429 0.068
N 0.742 0.596 0.897
Mg has 6 or 7 H/N at 1.94–2.15 Å; Ti has 6 to 9 H/N at 1.83–2.18 Å; Ti–Ti contacts of 2.85–3.03 Å.

The lowest states of the two searches for Mg4Ti2H5N3, in the potential:
group  atoms  Å³/atom  meV/atom
Pm        28     9.21       0.0
Pm        28     9.22       4.8
Pm        28     9.24       7.0
Pm        28     9.23       9.3
Pm        28     9.22      11.3
Pm        28     9.25      11.4
P1        42     9.96      18.1
P1        42     9.88      21.1
P1        42     9.85      23.3
P1        42     9.93      23.4
P1        42     9.96      23.5
P1        42     9.93      24.5

The lowest of them:
Pm; a 5.109, b 3.104, c 16.262, α 90.0, β 90.2, γ 90.0
Mg 1a 0.198 0.000 0.146
Mg 1b 0.593 0.500 0.080
Mg 1b 0.210 0.500 0.310
Mg 1a 0.127 0.000 0.811
Mg 1b 0.603 0.500 0.429
Mg 1b 0.143 0.500 0.976
Mg 1a 0.607 0.000 0.256
Mg 1a 0.155 0.000 0.470
Ti 1a 0.590 0.000 0.918
Ti 1b 0.597 0.500 0.754
Ti 1b 0.159 0.500 0.645
Ti 1a 0.613 0.000 0.595
H 1a 0.736 0.000 0.809
H 1b 0.962 0.500 0.094
H 1b 0.737 0.500 0.964
H 1b 0.967 0.500 0.402
H 1a 0.952 0.000 0.925
H 1b 0.758 0.500 0.645
H 1a 0.973 0.000 0.250
H 1b 0.961 0.500 0.752
H 1a 0.980 0.000 0.599
H 1a 0.769 0.000 0.493
N 1a 0.390 0.000 0.023
N 1b 0.425 0.500 0.195
N 1a 0.362 0.000 0.701
N 1b 0.365 0.500 0.863
N 1a 0.415 0.000 0.368
N 1b 0.364 0.500 0.543
Mg has 3 to 7 H/N at 1.87–2.24 Å; Ti has 5 or 7 H/N at 1.84–2.18 Å (both counts leave out some neighbours at similar distances); Ti–Ti contacts of 2.85–3.01 Å.

The lowest states of the two searches for Mg4Ti3H5N4, in the potential:
group  atoms  Å³/atom  meV/atom
Cm        16    10.38       0.0
Cm        32    10.18       1.8
Pm        32     9.51      19.2
Pm        32     9.49      20.6
P1        48     9.35      21.1
R3m       16     9.43      23.1
Cm        32    10.03      24.3
R3m       16     9.63      26.0
Imm2      16    10.71      28.2
Cm        16    10.10      29.7
Ama2      32    10.57      30.1
Pm        32    10.06      34.0

The lowest of them:
Cm; a 26.540, b 3.039, c 4.167, α 90.0, β 98.6, γ 90.0
Mg 2a 0.294 0.500 0.649
Mg 2a 0.067 0.500 0.431
Mg 2a 0.459 0.500 0.615
Mg 2a 0.351 0.000 0.203
Ti 2a 0.238 0.000 0.096
Ti 2a 0.181 0.500 0.541
Ti 2a 0.131 0.000 0.993
H 2a 0.016 0.000 0.402
H 2a 0.078 0.500 0.943
H 2a 0.352 0.000 0.706
H 2a 0.464 0.000 0.839
H 2a 0.405 0.500 0.279
N 2a 0.237 0.000 0.595
N 2a 0.297 0.500 0.152
N 2a 0.123 0.000 0.485
N 2a 0.183 0.500 0.043
Mg has 2 or 4 H/N at 1.78–2.13 Å; Ti has 4 or 6 N at 2.05–2.16 Å (both counts leave out some H at similar distances); Ti–Ti contacts of 2.82–3.04 Å.

The lowest states of the two searches for Mg2Ti3H7N2, in the potential:
group  atoms  Å³/atom  meV/atom
Cm        14     8.45       0.0
Cm        14     8.45       0.0
Cm        14     8.74       2.6
Cm        14     8.74       2.6
Cm        28     8.46       4.6
Pm        28     8.85       6.0
P21/m     28     8.76       6.5
P2/c      28     8.80       6.6
Cm        14     8.64       7.9
Cm        28     8.47      14.9
P1        28     8.41      15.0
P1        28     8.59      21.7

The lowest of them:
Cm; a 19.259, b 2.975, c 4.216, α 90.0, β 101.7, γ 90.0
Mg 2a 0.844 0.000 0.726
Mg 2a 0.717 0.500 0.118
Ti 2a 0.551 0.500 0.941
Ti 2a 0.969 0.500 0.392
Ti 2a 0.619 0.000 0.516
H 2a 0.957 0.000 0.675
H 2a 0.800 0.500 0.891
H 2a 0.989 0.500 0.973
H 2a 0.771 0.000 0.339
H 2a 0.685 0.500 0.577
H 2a 0.882 0.500 0.521
H 2a 0.915 0.000 0.162
N 2a 0.546 0.500 0.427
N 2a 0.631 0.000 0.020
Mg has 6 or 7 H/N at 1.92–2.23 Å; Ti has 6 to 8 H/N at 1.85–2.15 Å; Ti–Ti contacts of 2.84–2.98 Å.
